# A pull to the peak of the stress for S17: KAsPo3

Its self-consistent runs, the preliminary ones and those for corrections included. Energies and band edges depend on the cutoff and k-points, and different programs and functionals share no zero. A gap that is reported also takes in k-points off these meshes. More runs aren't shown, and the results use them
| Program | Functional | Cutoff (eV) | Cell | Å³/atom | k-points | Energy (eV) | Band edges on its mesh (eV) | Pressure (GPa) | Largest force (eV/Å) |
| --- | --- | --- | --- | --- | --- | --- | --- | --- | --- |
| Our DFT code | r2scan+rvv10 | 500 | K2As2Po6 | 37.450 | 31 | −114224.74833 | 7.7878 8.4892 | −0.000 | 0.0004 |
| Our DFT code | r2scan+rvv10 | 500 | K2As2Po6 | 37.454 | 62 | −114224.74388 | 7.7494 8.3489 | 0.000 | 0.0062 |
| Our DFT code | r2scan+rvv10 | 500 | K2As2Po6 | 37.617 | 51 | −114224.74147 | 7.6617 8.3142 | −0.055 | 0.0011 |
| Our DFT code | r2scan+rvv10 | 500 | K2As2Po6 | 37.995 | 51 | −114224.73826 | 7.5336 8.1935 | −0.207 | 0.0007 |
| Our DFT code | r2scan+rvv10 | 500 | K2As2Po6 | 37.995 | 51 | −114224.73816 | 7.5186 8.1834 | −0.235 | 0.0011 |
| Our DFT code | r2scan+rvv10 | 500 | K2As2Po6 | 37.616 | 51 | −114224.73815 | 7.6667 8.2981 | −0.000 | 0.0023 |
| Our DFT code | r2scan+rvv10 | 500 | K2As2Po6 | 37.616 | 51 | −114224.73964 | 7.6623 8.3161 | −0.053 | 0.0018 |
| Our DFT code | r2scan+rvv10 | 500 | K2As2Po6 | 37.616 | 51 | −114224.74078 | 7.6555 8.3128 | −0.054 | 0.0018 |
| Our DFT code | r2scan+rvv10 | 500 | K2As2Po6 | 37.581 | 51 | −114224.74195 | 7.6751 8.3211 | −0.035 | 0.0019 |
| Our DFT code | r2scan+rvv10 | 500 | K2As2Po6 | 37.927 | 51 | −114224.72127 | 7.5867 8.2471 | −0.057 | 0.0023 |
| Our DFT code | r2scan+rvv10 | 500 | K2As2Po6 | 38.182 | 51 | −114224.72251 | 7.4969 8.1593 | −0.165 | 0.0018 |
| Our DFT code | r2scan+rvv10 | 500 | K2As2Po6 | 38.156 | 51 | −114224.72255 | 7.5049 8.1680 | −0.153 | 0.0019 |
| Our DFT code | r2scan+rvv10 | 500 | K2As2Po6 | 38.146 | 51 | −114224.72258 | 7.5087 8.1708 | −0.147 | 0.0020 |
| Our DFT code | r2scan+rvv10 | 500 | K2As2Po6 | 38.833 | 51 | −114224.66469 | 7.3353 8.0060 | −0.188 | 0.0018 |
| Our DFT code | r2scan+rvv10 | 500 | K2As2Po6 | 38.977 | 51 | −114224.66589 | 7.2846 7.9581 | −0.254 | 0.0016 |
| Our DFT code | r2scan+rvv10 | 500 | K2As2Po6 | 39.003 | 51 | −114224.66564 | 7.2758 7.9512 | −0.266 | 0.0019 |
| Our DFT code | r2scan+rvv10 | 500 | K2As2Po6 | 39.787 | 51 | −114224.58620 | 7.0769 7.7387 | −0.312 | 0.0011 |
| Our DFT code | r2scan+rvv10 | 500 | K2As2Po6 | 39.797 | 51 | −114224.58677 | 7.0784 7.7358 | −0.325 | 0.0014 |
| Our DFT code | r2scan+rvv10 | 500 | K2As2Po6 | 39.774 | 51 | −114224.58702 | 7.0829 7.7383 | −0.328 | 0.0013 |
| Our DFT code | r2scan+rvv10 | 500 | K2As2Po6 | 39.712 | 51 | −114224.58772 | 7.0967 7.7498 | −0.319 | 0.0012 |
| Our DFT code | r2scan+rvv10 | 500 | K2As2Po6 | 39.708 | 51 | −114224.58777 | 7.0981 7.7510 | −0.317 | 0.0017 |
| Our DFT code | r2scan+rvv10 | 500 | K2As2Po6 | 40.330 | 51 | −114224.50380 | 6.9288 7.5589 | −0.335 | 0.0020 |
| Our DFT code | r2scan+rvv10 | 500 | K2As2Po6 | 40.239 | 51 | −114224.50532 | 6.9596 7.5834 | −0.340 | 0.0013 |
| Our DFT code | r2scan+rvv10 | 500 | K2As2Po6 | 40.222 | 51 | −114224.50579 | 6.9666 7.5891 | −0.331 | 0.0013 |
| Our DFT code | r2scan+rvv10 | 500 | K2As2Po6 | 40.636 | 51 | −114224.42344 | 6.8321 7.4527 | −0.347 | 0.0013 |
| Our DFT code | r2scan+rvv10 | 500 | K2As2Po6 | 40.762 | 51 | −114224.42291 | 6.8142 7.4310 | −0.350 | 0.0018 |
| Our DFT code | r2scan+rvv10 | 500 | K2As2Po6 | 40.722 | 51 | −114224.42306 | 6.8212 7.4391 | −0.340 | 0.0008 |
| Our DFT code | r2scan+rvv10 | 500 | K2As2Po6 | 41.154 | 51 | −114224.33772 | 6.6718 7.3060 | −0.354 | 0.0015 |
| Our DFT code | r2scan+rvv10 | 500 | K2As2Po6 | 41.319 | 51 | −114224.33651 | 6.6419 7.2746 | −0.358 | 0.0017 |
| Our DFT code | r2scan+rvv10 | 500 | K2As2Po6 | 41.290 | 51 | −114224.33678 | 6.6466 7.2801 | −0.356 | 0.0010 |
| Our DFT code | r2scan+rvv10 | 500 | K2As2Po6 | 41.809 | 51 | −114224.24885 | 6.4906 7.1351 | −0.378 | 0.0013 |
| Our DFT code | r2scan+rvv10 | 500 | K2As2Po6 | 41.854 | 51 | −114224.24831 | 6.4845 7.1274 | −0.368 | 0.0014 |
| Our DFT code | r2scan+rvv10 | 500 | K2As2Po6 | 41.889 | 51 | −114224.24790 | 6.4777 7.1203 | −0.367 | 0.0007 |
| Our DFT code | r2scan+rvv10 | 500 | K2As2Po6 | 42.445 | 51 | −114224.15916 | 6.3344 6.9726 | −0.389 | 0.0013 |
| Our DFT code | r2scan+rvv10 | 500 | K2As2Po6 | 42.444 | 51 | −114224.15899 | 6.3364 6.9732 | −0.375 | 0.0008 |
| Our DFT code | r2scan+rvv10 | 500 | K2As2Po6 | 42.448 | 51 | −114224.15893 | 6.3364 6.9724 | −0.372 | 0.0015 |
| Our DFT code | r2scan+rvv10 | 500 | K2As2Po6 | 42.965 | 51 | −114224.07079 | 6.1892 6.8345 | −0.402 | 0.0011 |
| Our DFT code | r2scan+rvv10 | 500 | K2As2Po6 | 42.974 | 51 | −114224.07129 | 6.1932 6.8380 | −0.374 | 0.0011 |
| Our DFT code | r2scan+rvv10 | 500 | K2As2Po6 | 43.102 | 51 | −114224.07103 | 6.1715 6.8195 | −0.343 | 0.0015 |
| Our DFT code | r2scan+rvv10 | 500 | K2As2Po6 | 43.169 | 51 | −114224.07079 | 6.1555 6.8057 | −0.346 | 0.0009 |
| Our DFT code | r2scan+rvv10 | 500 | K2As2Po6 | 43.252 | 51 | −114224.07006 | 6.1362 6.7901 | −0.345 | 0.0015 |
| Our DFT code | r2scan+rvv10 | 500 | K2As2Po6 | 43.273 | 51 | −114224.06987 | 6.1328 6.7875 | −0.341 | 0.0007 |
| Our DFT code | r2scan+rvv10 | 500 | K2As2Po6 | 42.872 | 51 | −114224.11279 | 6.2389 6.8772 | −0.343 | 0.0021 |
| Our DFT code | r2scan+rvv10 | 500 | K2As2Po6 | 42.855 | 51 | −114224.11317 | 6.2394 6.8786 | −0.354 | 0.0013 |
| Our DFT code | r2scan+rvv10 | 500 | K2As2Po6 | 42.831 | 51 | −114224.11354 | 6.2422 6.8818 | −0.366 | 0.0011 |
